# The linear electro-optic effect: Cs3ReS3F, polymorph S3

The nominal charges in Cs3ReS3F are Cs +1, Re +4, S -2 and F -1.

The modes are from r²SCAN+rVV10, and the response to a field from r²SCAN, in our DFT code.

A field changes the inverse of ε∞ by r times the field, which is the linear electro-optic effect. In a field too fast for the crystal to change its shape, r has two parts. The electrons' is −4d/n⁴ along a principal axis, from the second-harmonic tensor d that was calculated with the piezoelectricity. In pm/V, with the light's pairs xx, yy, zz, yz, xz and xy as rows and the field along x, y and z as columns, it is:

```
-1.286   0.000   1.054
 0.210   0.000  -0.997
-0.781   0.000   2.745
 0.000  -1.007   0.000
 1.036   0.000  -0.823
 0.000   0.231   0.000
```

The ions' part comes from modes that both carry a dipole p and have a Raman tensor R. A field E moves the mode by p·E/ω², which changes ε∞ by 4πR/V times that. The dipoles and tensors are those calculated for the infrared and Raman spectra. Each mode gives the following to r₅₁, the largest entry of the whole, and to its own largest entry, in pm/V:

| cm⁻¹ | Symmetry | Size of p (e/√amu) | Size of R (Å²/√amu) | To r₅₁ | Its largest |
| --- | --- | --- | --- | --- | --- |
| 23.8 | A′ | 0.0621 | 0.716 | 1.5321 | 1.9546 |
| 40.2 | A″ | 0.0047 | 0.166 | 0.0000 | 0.0162 |
| 41.1 | A′ | 0.0655 | 0.299 | 0.1431 | 0.3150 |
| 44.0 | A″ | 0.0113 | 0.208 | 0.0000 | 0.0386 |
| 45.8 | A′ | 0.0738 | 0.603 | 0.1457 | 0.7827 |
| 49.2 | A′ | 0.1197 | 0.309 | 0.3463 | 0.3955 |
| 53.0 | A″ | 0.1994 | 0.168 | 0.0000 | 0.3701 |
| 57.9 | A′ | 0.1948 | 0.286 | -0.3344 | 0.3757 |
| 63.6 | A′ | 0.0124 | 0.303 | -0.0203 | 0.0319 |
| 64.2 | A″ | 0.1351 | 0.356 | 0.0000 | 0.3714 |
| 66.6 | A′ | 0.2570 | 0.381 | 0.0885 | 0.6781 |
| 70.3 | A″ | 0.0980 | 0.175 | 0.0000 | 0.0898 |
| 70.8 | A′ | 0.0878 | 0.428 | -0.0256 | 0.2162 |
| 73.0 | A′ | 0.1938 | 0.299 | 0.0184 | 0.4655 |
| 74.4 | A″ | 0.0913 | 0.401 | 0.0000 | 0.1950 |
| 78.3 | A′ | 0.2566 | 0.643 | -0.0558 | 1.0573 |
| 81.9 | A′ | 0.0896 | 0.358 | -0.0580 | 0.1131 |
| 84.9 | A″ | 0.0688 | 0.206 | 0.0000 | 0.0642 |
| 90.6 | A″ | 0.0154 | 0.533 | 0.0000 | 0.0334 |
| 99.6 | A′ | 0.0784 | 0.556 | -0.0266 | 0.1428 |
| 108.6 | A′ | 0.0533 | 1.191 | 0.0319 | 0.1426 |
| 113.8 | A″ | 0.0444 | 0.262 | 0.0000 | 0.0292 |
| 118.2 | A″ | 0.3030 | 0.163 | 0.0000 | 0.0961 |
| 139.8 | A′ | 0.0411 | 2.627 | -0.0351 | 0.1702 |
| 144.9 | A″ | 0.0401 | 0.778 | 0.0000 | 0.0454 |
| 145.4 | A′ | 0.4067 | 1.573 | 0.6058 | 0.8165 |
| 150.2 | A′ | 0.1348 | 2.158 | -0.0624 | 0.4096 |
| 160.5 | A″ | 0.0171 | 2.497 | 0.0000 | 0.0533 |
| 165.0 | A′ | 0.4639 | 2.654 | 0.1180 | 1.4164 |
| 171.4 | A′ | 0.0654 | 4.750 | 0.0021 | 0.4072 |
| 172.5 | A″ | 0.0618 | 3.305 | 0.0000 | 0.2216 |
| 181.5 | A″ | 0.0590 | 0.889 | 0.0000 | 0.0441 |
| 182.3 | A′ | 0.0810 | 2.833 | 0.1331 | 0.1857 |
| 185.9 | A″ | 0.1568 | 0.853 | 0.0000 | 0.1145 |
| 190.2 | A″ | 0.4264 | 0.151 | 0.0000 | 0.0596 |
| 191.0 | A′ | 0.1067 | 3.299 | 0.0572 | 0.2561 |
| 191.8 | A″ | 0.0279 | 0.432 | 0.0000 | 0.0107 |
| 216.9 | A′ | 0.2755 | 0.244 | 0.0100 | 0.0504 |
| 262.6 | A′ | 0.0148 | 4.649 | 0.0001 | 0.0434 |
| 426.4 | A″ | 0.0155 | 1.350 | 0.0000 | 0.0034 |
| 432.7 | A″ | 0.0976 | 1.852 | 0.0000 | 0.0296 |
| 436.2 | A′ | 0.7651 | 1.507 | -0.1275 | 0.1460 |
| 443.5 | A′ | 0.7803 | 2.026 | -0.0286 | 0.2364 |
| 444.1 | A″ | 0.5141 | 0.277 | 0.0000 | 0.0208 |
| 457.2 | A′ | 0.0891 | 5.332 | 0.0030 | 0.0842 |

Together with the electrons' part, the tensor at zero strain is:

```
 0.851   0.000   1.341
-1.728   0.000  -0.252
-2.685   0.000   2.966
 0.000  -0.990   0.000
 3.497   0.000  -1.400
 0.000   0.118   0.000
```

So r₅₁ is 1.036 from the electrons plus 2.461 from the ions, or 3.497 pm/V. The bound on d gives an error of 0.068, an error of 1.21 Å² in each atom's Raman slopes 0.937, the tests of the frequencies 0.002 and the error of ε∞ 0.032, which is 0.940 in quadrature. A slow field also strains the crystal, which adds a part that isn't included. The light's frequency is taken as zero.

The error bars are numerical, and rounded up. They leave out the functional's own error, which is usually the larger, and all effects of temperature.
